# Ordering by a cluster expansion and Monte Carlo: Mg5Zn4O2F14

DFT here is VASP in r²SCAN+rVV10.

## The cells

The lattice of Mg5Zn4O2F14 (F2), in its primitive cell (Å, degrees and fractional coordinates), with the shared sites' fillings Mg 0.556, Zn 0.444
Cm; a 3.112, b 4.670, c 19.442, α 90.7, β 94.6, γ 90.0
F 0.212 0.379 0.424
Mg/Zn 0.331 0.644 0.661
Mg/Zn 0.449 0.650 0.899
Mg/Zn 0.577 0.112 0.153
Mg/Zn 0.246 0.692 0.491
Mg/Zn 0.695 0.131 0.390
Mg/Zn 0.780 0.195 0.560
Mg/Zn 0.890 0.142 0.780
Mg/Zn 0.008 0.157 0.016
Mg/Zn 0.135 0.618 0.271
F 0.814 0.891 0.627
F 0.369 0.931 0.738
F 0.486 0.949 0.972
F 0.533 0.340 0.066
F 0.098 0.323 0.196
O 0.740 0.929 0.480
F 0.852 0.429 0.704
F 0.927 0.849 0.854
F 0.052 0.928 0.104
F 0.656 0.410 0.313
F 0.174 0.912 0.348
O 0.285 0.433 0.571
F 0.412 0.350 0.825
F 0.972 0.451 0.944
F 0.613 0.823 0.227

The last line of VASP's OSZICAR on the fine mesh, in eV for the primitive cell
F2-1, 25 atoms: 1 F= -.18486523E+03 E0= -.18486523E+03  d E =-.279984E-33
F2-21, 50 atoms: 1 F= -.36953332E+03 E0= -.36953332E+03  d E =-.555478E-16
O3, 25 atoms: 1 F= -.18469124E+03 E0= -.18469124E+03  d E =-.268998E-31
O4, 25 atoms: 1 F= -.18469033E+03 E0= -.18469033E+03  d E =-.369854E-24
O5, 25 atoms: 1 F= -.18469018E+03 E0= -.18469018E+03  d E =-.857530E-19
O6, 25 atoms: 1 F= -.18468725E+03 E0= -.18468725E+03  d E =-.134764E-23
O7, 25 atoms: 1 F= -.18466619E+03 E0= -.18466619E+03  d E =-.253224E-21
O8, 25 atoms: 1 F= -.18465961E+03 E0= -.18465961E+03  d E =-.896952E-11
F2-140, 50 atoms: 1 F= -.36931028E+03 E0= -.36931028E+03  d E =-.397376E-15
O10, 25 atoms: 1 F= -.18465397E+03 E0= -.18465397E+03  d E =-.428290E-25
O11, 25 atoms: 1 F= -.18464580E+03 E0= -.18464580E+03  d E =-.138915E-20
F2-217, 50 atoms: 1 F= -.36915979E+03 E0= -.36915979E+03  d E =-.299469E-25
O13, 25 atoms: 1 F= -.18448592E+03 E0= -.18448592E+03  d E =-.604448E-32
O14, 25 atoms: 1 F= -.18447543E+03 E0= -.18447543E+03  d E =-.144477E-28
O15, 25 atoms: 1 F= -.18444365E+03 E0= -.18444365E+03  d E =-.188336E-25
O16, 50 atoms: 1 F= -.36805360E+03 E0= -.36805360E+03  d E =-.164835E-28
O17, 25 atoms: 1 F= -.18374777E+03 E0= -.18374777E+03  d E =-.326295E-14
O18, 25 atoms: 1 F= -.18352362E+03 E0= -.18352362E+03  d E =-.637131E-11
O19, 25 atoms: 1 F= -.18346415E+03 E0= -.18346415E+03  d E =-.393805E-17
O20, 25 atoms: 1 F= -.18328977E+03 E0= -.18328977E+03  d E =-.576493E-33

Orderings in DFT, in meV per atom from the lowest. Those without an earlier name are named O with their rank
| Ordering | Atoms | Space group | Volume (Å³/atom) | Gap in r²SCAN+rVV10 (eV) | DFT | Predicted with it left out |
| --- | --- | --- | --- | --- | --- | --- |
| F2-1 | 25 | Cm | 11.16 | 2.532 | 0.00 | 0.22 |
| F2-21 | 50 | P1 | 11.17 | 2.614 | 3.94 | 3.76 |
| O3 | 25 | Cm | 11.16 | 2.696 | 6.96 | 6.95 |
| O4 | 25 | Cm | 11.16 | 2.694 | 7.00 | 6.80 |
| O5 | 25 | Cm | 11.15 | 2.689 | 7.00 | 7.04 |
| O6 | 25 | Cm | 11.15 | 2.699 | 7.12 | 7.06 |
| O7 | 25 | Cm | 11.18 | 2.616 | 7.96 | 8.12 |
| O8 | 25 | Cm | 11.16 | 2.615 | 8.22 | 8.39 |
| F2-140 | 50 | Cm | 11.17 | 2.664 | 8.40 | 8.45 |
| O10 | 25 | Cm | 11.17 | 2.663 | 8.45 | 8.18 |
| O11 | 25 | Cm | 11.18 | 2.691 | 8.78 | 8.86 |
| F2-217 | 50 | P1 | 11.17 | 2.760 | 11.41 | 11.55 |
| O13 | 25 | Cm | 11.17 | 2.828 | 15.17 | 15.23 |
| O14 | 25 | Cm | 11.18 | 2.893 | 15.59 | 15.51 |
| O15 | 25 | Cm | 11.19 | 2.826 | 16.86 | 17.22 |
| O16 | 50 | P1 | 11.19 | 3.210 | 33.54 | 33.13 |
| O17 | 25 | Cm | 11.23 | 3.443 | 44.70 | 44.75 |
| O18 | 25 | Cm | 11.23 | 3.528 | 53.66 | 53.79 |
| O19 | 25 | Cm | 11.26 | 3.558 | 56.04 | 56.13 |
| O20 | 25 | Cm | 11.24 | 3.554 | 63.02 | 63.04 |

## The lowest new orderings as DFT relaxed them

O3: a 3.092, b 4.649, c 19.472, α 91.1, β 94.5, γ 90.0
F 0.211 0.372 0.423
Zn 0.332 0.637 0.662
Mg 0.448 0.649 0.898
Mg 0.575 0.115 0.154
Zn 0.247 0.695 0.493
Mg 0.692 0.138 0.386
Zn 0.779 0.194 0.556
Mg 0.891 0.138 0.782
Zn 0.006 0.159 0.017
Mg 0.134 0.624 0.270
F 0.814 0.893 0.627
F 0.370 0.928 0.740
F 0.484 0.945 0.972
F 0.532 0.349 0.069
F 0.097 0.328 0.197
O 0.738 0.928 0.477
F 0.854 0.421 0.707
F 0.926 0.847 0.855
F 0.052 0.927 0.106
F 0.655 0.419 0.312
F 0.172 0.918 0.346
O 0.286 0.433 0.571
F 0.413 0.345 0.826
F 0.970 0.454 0.943
F 0.612 0.829 0.227
Energy 6.96 meV per atom.

O4: a 3.093, b 4.649, c 19.476, α 91.1, β 94.6, γ 90.0
F 0.211 0.372 0.422
Zn 0.331 0.637 0.662
Mg 0.449 0.649 0.898
Zn 0.575 0.115 0.151
Zn 0.246 0.696 0.493
Mg 0.693 0.138 0.386
Zn 0.778 0.195 0.555
Mg 0.891 0.138 0.782
Mg 0.007 0.159 0.014
Mg 0.135 0.624 0.270
F 0.813 0.893 0.626
F 0.370 0.930 0.740
F 0.485 0.951 0.970
F 0.531 0.346 0.062
F 0.098 0.333 0.195
O 0.738 0.928 0.477
F 0.853 0.421 0.706
F 0.927 0.846 0.854
F 0.050 0.923 0.099
F 0.656 0.418 0.311
F 0.173 0.918 0.345
O 0.285 0.434 0.570
F 0.413 0.344 0.826
F 0.972 0.452 0.943
F 0.613 0.826 0.227
Energy 7.00 meV per atom.

O5: a 3.092, b 4.652, c 19.443, α 90.8, β 94.6, γ 90.0
F 0.211 0.375 0.425
Mg 0.333 0.655 0.665
Mg 0.449 0.668 0.899
Zn 0.573 0.093 0.151
Zn 0.247 0.687 0.496
Zn 0.693 0.114 0.390
Zn 0.779 0.197 0.558
Mg 0.891 0.158 0.782
Mg 0.006 0.176 0.015
Mg 0.133 0.599 0.270
F 0.815 0.882 0.628
F 0.370 0.950 0.740
F 0.484 0.973 0.970
F 0.531 0.350 0.065
F 0.096 0.307 0.196
O 0.740 0.923 0.481
F 0.854 0.444 0.707
F 0.927 0.863 0.854
F 0.046 0.916 0.096
F 0.654 0.395 0.311
F 0.171 0.892 0.345
O 0.287 0.431 0.575
F 0.413 0.365 0.826
F 0.972 0.473 0.944
F 0.611 0.798 0.225
Energy 7.00 meV per atom.

O6: a 3.093, b 4.653, c 19.444, α 90.9, β 94.6, γ 90.0
F 0.212 0.374 0.424
Mg 0.332 0.656 0.665
Mg 0.448 0.669 0.898
Mg 0.575 0.093 0.153
Zn 0.248 0.686 0.495
Zn 0.694 0.113 0.389
Zn 0.779 0.196 0.558
Mg 0.890 0.159 0.781
Zn 0.007 0.177 0.017
Mg 0.134 0.598 0.269
F 0.813 0.883 0.628
F 0.369 0.950 0.739
F 0.483 0.970 0.970
F 0.534 0.352 0.071
F 0.097 0.299 0.196
O 0.740 0.923 0.480
F 0.853 0.445 0.706
F 0.926 0.865 0.853
F 0.050 0.918 0.102
F 0.655 0.396 0.311
F 0.171 0.892 0.344
O 0.287 0.431 0.574
F 0.412 0.366 0.826
F 0.971 0.477 0.943
F 0.611 0.799 0.224
Energy 7.12 meV per atom.

O7: a 3.091, b 4.656, c 19.475, α 91.0, β 94.6, γ 90.0
F 0.210 0.371 0.420
Zn 0.329 0.637 0.659
Mg 0.451 0.650 0.901
Mg 0.576 0.116 0.152
Zn 0.245 0.695 0.490
Mg 0.692 0.138 0.384
Zn 0.777 0.194 0.553
Zn 0.891 0.139 0.782
Mg 0.008 0.159 0.016
Mg 0.134 0.624 0.267
F 0.812 0.893 0.624
F 0.370 0.918 0.739
F 0.487 0.949 0.974
F 0.533 0.342 0.066
F 0.097 0.327 0.194
O 0.737 0.928 0.474
F 0.851 0.419 0.703
F 0.929 0.848 0.858
F 0.051 0.931 0.103
F 0.655 0.419 0.309
F 0.172 0.918 0.343
O 0.284 0.433 0.568
F 0.413 0.356 0.827
F 0.973 0.450 0.945
F 0.612 0.829 0.224
Energy 7.96 meV per atom.

O8: a 3.091, b 4.658, c 19.445, α 90.8, β 94.6, γ 90.0
F 0.213 0.377 0.425
Mg 0.331 0.654 0.666
Mg 0.449 0.665 0.899
Mg 0.574 0.099 0.149
Zn 0.247 0.687 0.497
Zn 0.696 0.116 0.391
Zn 0.777 0.197 0.559
Mg 0.890 0.156 0.783
Mg 0.007 0.172 0.015
Zn 0.134 0.603 0.268
F 0.813 0.882 0.629
F 0.369 0.949 0.740
F 0.484 0.971 0.970
F 0.532 0.344 0.065
F 0.096 0.305 0.192
O 0.739 0.924 0.482
F 0.852 0.443 0.707
F 0.926 0.860 0.854
F 0.049 0.924 0.098
F 0.655 0.388 0.310
F 0.174 0.894 0.346
O 0.286 0.431 0.575
F 0.413 0.362 0.827
F 0.972 0.472 0.945
F 0.611 0.812 0.222
Energy 8.22 meV per atom.

O10: a 3.092, b 4.666, c 19.421, α 91.0, β 94.6, γ 90.0
F 0.211 0.373 0.423
Mg 0.330 0.655 0.663
Mg 0.450 0.672 0.903
Mg 0.576 0.090 0.152
Zn 0.246 0.686 0.494
Zn 0.693 0.113 0.388
Zn 0.777 0.196 0.556
Zn 0.890 0.160 0.783
Mg 0.009 0.180 0.018
Mg 0.133 0.596 0.267
F 0.812 0.883 0.627
F 0.368 0.942 0.739
F 0.485 0.982 0.972
F 0.535 0.346 0.070
F 0.098 0.293 0.196
O 0.739 0.922 0.479
F 0.851 0.445 0.704
F 0.928 0.862 0.857
F 0.050 0.923 0.099
F 0.655 0.397 0.310
F 0.171 0.892 0.342
O 0.285 0.431 0.573
F 0.413 0.372 0.829
F 0.974 0.480 0.948
F 0.611 0.793 0.222
Energy 8.45 meV per atom.

O11: a 3.093, b 4.656, c 19.477, α 91.1, β 94.5, γ 90.0
F 0.211 0.372 0.423
Zn 0.332 0.638 0.661
Zn 0.448 0.649 0.900
Mg 0.576 0.116 0.154
Zn 0.246 0.695 0.493
Mg 0.693 0.138 0.386
Zn 0.778 0.195 0.555
Mg 0.890 0.139 0.781
Mg 0.008 0.157 0.019
Mg 0.134 0.624 0.269
F 0.814 0.893 0.626
F 0.369 0.928 0.740
F 0.486 0.949 0.976
F 0.532 0.341 0.068
F 0.097 0.327 0.197
O 0.738 0.928 0.477
F 0.853 0.420 0.705
F 0.926 0.858 0.855
F 0.051 0.931 0.105
F 0.655 0.419 0.311
F 0.172 0.918 0.345
O 0.286 0.433 0.570
F 0.411 0.346 0.825
F 0.971 0.442 0.946
F 0.612 0.829 0.227
Energy 8.78 meV per atom.

O13: a 3.089, b 4.636, c 19.565, α 90.6, β 94.5, γ 90.0
F 0.213 0.369 0.425
Mg 0.333 0.646 0.665
Mg 0.449 0.653 0.898
Zn 0.575 0.119 0.150
Zn 0.248 0.686 0.497
Mg 0.695 0.132 0.390
Zn 0.779 0.189 0.558
Mg 0.891 0.146 0.782
Mg 0.007 0.159 0.013
Zn 0.136 0.623 0.271
F 0.815 0.876 0.629
F 0.370 0.936 0.740
F 0.485 0.950 0.970
F 0.530 0.348 0.061
F 0.096 0.339 0.193
O 0.740 0.921 0.481
F 0.853 0.431 0.706
F 0.927 0.854 0.854
F 0.049 0.925 0.099
F 0.656 0.401 0.313
F 0.175 0.913 0.350
O 0.287 0.426 0.575
F 0.413 0.354 0.825
F 0.971 0.452 0.942
F 0.614 0.838 0.227
Energy 15.17 meV per atom.

O14: a 3.091, b 4.635, c 19.572, α 90.6, β 94.5, γ 90.0
F 0.212 0.368 0.423
Mg 0.331 0.645 0.662
Zn 0.446 0.652 0.897
Mg 0.577 0.118 0.155
Zn 0.247 0.687 0.494
Mg 0.694 0.133 0.387
Zn 0.778 0.189 0.556
Mg 0.888 0.146 0.778
Zn 0.008 0.158 0.019
Mg 0.135 0.623 0.271
F 0.813 0.877 0.627
F 0.368 0.933 0.738
F 0.485 0.946 0.974
F 0.534 0.350 0.070
F 0.098 0.331 0.197
O 0.739 0.921 0.478
F 0.851 0.430 0.703
F 0.924 0.865 0.853
F 0.053 0.927 0.108
F 0.656 0.414 0.312
F 0.173 0.914 0.347
O 0.286 0.426 0.572
F 0.409 0.355 0.821
F 0.969 0.446 0.943
F 0.614 0.830 0.228
Energy 15.59 meV per atom.

O15: a 3.089, b 4.645, c 19.559, α 90.6, β 94.5, γ 90.0
F 0.210 0.368 0.420
Mg 0.330 0.645 0.659
Zn 0.450 0.653 0.900
Mg 0.577 0.119 0.153
Zn 0.246 0.688 0.491
Mg 0.692 0.134 0.385
Zn 0.777 0.190 0.553
Zn 0.889 0.147 0.778
Mg 0.009 0.157 0.018
Mg 0.134 0.624 0.268
F 0.812 0.878 0.624
F 0.368 0.923 0.736
F 0.488 0.947 0.976
F 0.533 0.342 0.066
F 0.097 0.332 0.195
O 0.738 0.922 0.475
F 0.850 0.430 0.699
F 0.928 0.864 0.856
F 0.052 0.933 0.105
F 0.655 0.415 0.310
F 0.172 0.915 0.344
O 0.284 0.427 0.569
F 0.411 0.364 0.822
F 0.972 0.440 0.945
F 0.613 0.831 0.226
Energy 16.86 meV per atom.

O17: a 3.115, b 4.668, c 19.370, α 90.9, β 94.6, γ 90.0
F 0.212 0.387 0.424
Zn 0.331 0.646 0.662
Mg 0.448 0.651 0.898
Mg 0.575 0.103 0.154
Zn 0.246 0.703 0.493
Zn 0.695 0.126 0.389
Mg 0.780 0.203 0.561
Mg 0.890 0.142 0.782
Zn 0.006 0.161 0.016
Mg 0.134 0.610 0.269
F 0.814 0.908 0.627
F 0.369 0.937 0.739
F 0.483 0.954 0.969
F 0.533 0.344 0.069
F 0.097 0.311 0.196
O 0.740 0.939 0.481
F 0.853 0.429 0.707
F 0.925 0.844 0.853
F 0.051 0.920 0.104
F 0.655 0.407 0.311
F 0.172 0.904 0.344
O 0.286 0.440 0.572
F 0.413 0.344 0.827
F 0.971 0.461 0.943
F 0.612 0.811 0.225
Energy 44.70 meV per atom.

O18: a 3.111, b 4.660, c 19.435, α 90.9, β 94.6, γ 90.0
F 0.210 0.386 0.424
Mg 0.332 0.652 0.663
Mg 0.450 0.667 0.901
Zn 0.574 0.092 0.152
Mg 0.245 0.687 0.490
Zn 0.694 0.118 0.390
Zn 0.779 0.201 0.558
Zn 0.891 0.156 0.782
Mg 0.007 0.174 0.016
Mg 0.134 0.599 0.270
F 0.814 0.885 0.627
F 0.370 0.937 0.739
F 0.485 0.973 0.971
F 0.532 0.347 0.066
F 0.097 0.305 0.197
O 0.740 0.925 0.480
F 0.852 0.441 0.703
F 0.928 0.859 0.856
F 0.048 0.916 0.098
F 0.655 0.396 0.312
F 0.171 0.894 0.345
O 0.286 0.437 0.571
F 0.414 0.369 0.828
F 0.973 0.472 0.946
F 0.612 0.797 0.226
Energy 53.66 meV per atom.

O19: a 3.111, b 4.657, c 19.486, α 90.9, β 94.6, γ 90.0
F 0.212 0.387 0.423
Zn 0.330 0.633 0.661
Zn 0.449 0.641 0.898
Mg 0.576 0.123 0.152
Mg 0.245 0.695 0.490
Mg 0.695 0.143 0.389
Zn 0.778 0.197 0.557
Mg 0.890 0.133 0.780
Mg 0.008 0.149 0.017
Zn 0.135 0.631 0.270
F 0.814 0.893 0.627
F 0.370 0.920 0.740
F 0.487 0.940 0.975
F 0.532 0.337 0.065
F 0.097 0.335 0.194
O 0.739 0.930 0.478
F 0.852 0.416 0.705
F 0.927 0.852 0.855
F 0.052 0.933 0.105
F 0.656 0.415 0.312
F 0.175 0.924 0.349
O 0.285 0.438 0.569
F 0.412 0.340 0.823
F 0.972 0.434 0.944
F 0.613 0.846 0.227
Energy 56.04 meV per atom.

O20: a 3.104, b 4.642, c 19.560, α 90.5, β 94.6, γ 90.0
F 0.212 0.370 0.424
Mg 0.331 0.646 0.661
Mg 0.450 0.652 0.900
Zn 0.575 0.120 0.151
Zn 0.247 0.689 0.494
Mg 0.695 0.130 0.390
Mg 0.781 0.188 0.561
Zn 0.890 0.146 0.781
Mg 0.007 0.157 0.015
Zn 0.136 0.622 0.272
F 0.814 0.887 0.628
F 0.369 0.924 0.739
F 0.486 0.947 0.972
F 0.530 0.347 0.061
F 0.096 0.341 0.192
O 0.741 0.927 0.481
F 0.851 0.430 0.701
F 0.928 0.853 0.856
F 0.050 0.925 0.100
F 0.656 0.399 0.312
F 0.175 0.911 0.350
O 0.286 0.426 0.572
F 0.412 0.364 0.824
F 0.971 0.447 0.942
F 0.614 0.838 0.228
Energy 63.02 meV per atom.

## Every temperature

Canonical Monte Carlo (mchammer), cooling 16 boxes of 12×6×2 cells with 1296 shared sites, for about 134 kept sweeps at each temperature. Energies are from the lowest ordering in DFT, and ± is the standard error over the boxes. Vibrations are left out. The random limit has 59.80 meV per atom (± 0.18 over refits, in its height over the lowest ordering's fitted energy), and an entropy of 0.2473 k per atom, from which the rest is integrated. Its error grows on cooling, and can take it below zero
| T (K) | Energy (meV/atom) | Heat capacity (k per shared site) | Entropy (k/atom) | Free energy (meV/atom) |
| --- | --- | --- | --- | --- |
| 40000 | 53.78 ± 0.06 | 0.005 ± 0.000 | 0.2464 | −795.66 |
| 16000 | 45.40 ± 0.06 | 0.027 ± 0.001 | 0.2422 | −288.51 |
| 9000 | 35.45 ± 0.07 | 0.069 ± 0.002 | 0.2322 | −144.60 |
| 6000 | 26.38 ± 0.07 | 0.117 ± 0.004 | 0.2175 | −86.10 |
| 4000 | 17.01 ± 0.04 | 0.160 ± 0.006 | 0.1949 | −50.17 |
| 3000 | 12.06 ± 0.04 | 0.141 ± 0.007 | 0.1781 | −33.99 |
| 2400 | 9.64 ± 0.03 | 0.109 ± 0.005 | 0.1676 | −25.02 |
| 2000 | 8.43 ± 0.02 | 0.089 ± 0.004 | 0.1612 | −19.35 |
| 1700 | 7.63 ± 0.01 | 0.075 ± 0.003 | 0.1561 | −15.24 |
| 1450 | 7.01 ± 0.01 | 0.080 ± 0.003 | 0.1515 | −11.92 |
| 1200 | 6.27 ± 0.01 | 0.106 ± 0.003 | 0.1450 | −8.72 |
| 1050 | 5.69 ± 0.01 | 0.125 ± 0.005 | 0.1390 | −6.88 |
| 900 | 5.02 ± 0.01 | 0.149 ± 0.006 | 0.1309 | −5.14 |
| 780 | 4.39 ± 0.01 | 0.193 ± 0.008 | 0.1223 | −3.82 |
| 680 | 3.77 ± 0.01 | 0.222 ± 0.009 | 0.1122 | −2.81 |
| 600 | 3.19 ± 0.01 | 0.227 ± 0.008 | 0.1017 | −2.07 |
| 532 | 2.65 ± 0.01 | 0.255 ± 0.007 | 0.0907 | −1.51 |
| 520 | 2.56 ± 0.01 | 0.264 ± 0.008 | 0.0887 | −1.41 |
| 491 | 2.32 ± 0.00 | 0.266 ± 0.008 | 0.0831 | −1.20 |
| 471 | 2.14 ± 0.01 | 0.269 ± 0.009 | 0.0789 | −1.06 |
| 450 | 1.96 ± 0.01 | 0.276 ± 0.008 | 0.0742 | −0.92 |
| 430 | 1.79 ± 0.00 | 0.278 ± 0.008 | 0.0699 | −0.80 |
| 409 | 1.60 ± 0.01 | 0.274 ± 0.007 | 0.0646 | −0.67 |
| 390 | 1.44 ± 0.01 | 0.279 ± 0.010 | 0.0599 | −0.57 |
| 368 | 1.25 ± 0.00 | 0.254 ± 0.008 | 0.0541 | −0.46 |
| 348 | 1.09 ± 0.01 | 0.263 ± 0.007 | 0.0488 | −0.37 |
| 340 | 1.02 ± 0.01 | 0.255 ± 0.008 | 0.0466 | −0.34 |
| 327 | 0.90 ± 0.01 | 0.242 ± 0.011 | 0.0425 | −0.29 |
| 300 | 0.71 ± 0.01 | 0.206 ± 0.011 | 0.0353 | −0.20 |
| 260 | 0.43 ± 0.01 | 0.176 ± 0.027 | 0.0235 | −0.10 |
| 225 | 0.25 ± 0.01 | 0.089 ± 0.014 | 0.0150 | −0.04 |
| 195 | 0.14 ± 0.01 | 0.059 ± 0.007 | 0.0088 | −0.01 |
| 170 | 0.07 ± 0.01 | 0.032 ± 0.009 | 0.0042 | 0.01 |
| 145 | 0.03 ± 0.01 | 0.012 ± 0.003 | 0.0016 | 0.01 |
| 125 | 0.01 ± 0.00 | 0.005 ± 0.003 | −0.0001 | 0.01 |
| 105 | 0.01 ± 0.00 | 0.003 ± 0.003 | −0.0007 | 0.01 |
| 90 | 0.01 ± 0.00 | 0.000 ± 0.000 | −0.0009 | 0.01 |
| 75 | 0.01 ± 0.00 | 0.000 ± 0.000 | −0.0009 | 0.01 |
| 62 | 0.00 ± 0.00 | 0.010 ± 0.010 | −0.0012 | 0.01 |
| 50 | 0.00 ± 0.00 | 0.000 ± 0.000 | −0.0020 | 0.01 |
| 40 | 0.00 ± 0.00 | 0.000 ± 0.000 | −0.0020 | 0.01 |

Order of Mg/Zn in those boxes. α is the Warren–Cowley parameter of a shell, with its number of neighbours: negative where unlike neighbours are commoner than by chance. The strongest wave's share of the occupations' variance, and the correlation beyond a quarter of the box along each axis (a root mean square), are near 0 without long-range order. Both leave out the order that comes from each element's preference for kinds of site, which the next table has, so they are also 0 in a crystal that is fully ordered in that way
| T (K) | α at 3.11 Å (3.33) | α at 3.27 Å (1.33) | α at 3.62 Å (5.33) | α at 4.28 Å (0.444) | α at 4.62 Å (3.56) | Strongest wave | Far along a | Far along b | Far along c |
| --- | --- | --- | --- | --- | --- | --- | --- | --- | --- |
| 40000 | −0.001 | −0.016 | 0.008 | −0.015 | 0.001 | 0.027 | 0.03 | 0.03 | 0.03 |
| 16000 | 0.025 | −0.043 | 0.016 | −0.061 | 0.007 | 0.027 | 0.03 | 0.03 | 0.03 |
| 9000 | 0.099 | −0.086 | 0.039 | −0.148 | 0.035 | 0.025 | 0.03 | 0.03 | 0.03 |
| 6000 | 0.206 | −0.131 | 0.063 | −0.253 | 0.070 | 0.023 | 0.02 | 0.03 | 0.03 |
| 4000 | 0.356 | −0.173 | 0.097 | −0.407 | 0.125 | 0.021 | 0.02 | 0.02 | 0.03 |
| 3000 | 0.449 | −0.170 | 0.122 | −0.508 | 0.165 | 0.020 | 0.02 | 0.02 | 0.02 |
| 2400 | 0.500 | −0.140 | 0.141 | −0.569 | 0.196 | 0.019 | 0.02 | 0.02 | 0.02 |
| 2000 | 0.525 | −0.090 | 0.155 | −0.610 | 0.219 | 0.018 | 0.02 | 0.02 | 0.02 |
| 1700 | 0.543 | −0.027 | 0.171 | −0.643 | 0.244 | 0.018 | 0.02 | 0.02 | 0.02 |
| 1450 | 0.558 | 0.034 | 0.185 | −0.672 | 0.266 | 0.017 | 0.02 | 0.02 | 0.02 |
| 1200 | 0.580 | 0.122 | 0.202 | −0.715 | 0.300 | 0.017 | 0.02 | 0.02 | 0.02 |
| 1050 | 0.602 | 0.197 | 0.215 | −0.744 | 0.331 | 0.016 | 0.02 | 0.02 | 0.02 |
| 900 | 0.629 | 0.287 | 0.231 | −0.781 | 0.369 | 0.015 | 0.02 | 0.02 | 0.02 |
| 780 | 0.662 | 0.375 | 0.246 | −0.815 | 0.408 | 0.014 | 0.02 | 0.02 | 0.02 |
| 680 | 0.691 | 0.453 | 0.258 | −0.849 | 0.445 | 0.012 | 0.01 | 0.01 | 0.02 |
| 600 | 0.729 | 0.537 | 0.269 | −0.880 | 0.486 | 0.011 | 0.01 | 0.01 | 0.01 |
| 532 | 0.765 | 0.612 | 0.280 | −0.907 | 0.525 | 0.009 | 0.01 | 0.01 | 0.01 |
| 520 | 0.771 | 0.624 | 0.281 | −0.911 | 0.531 | 0.009 | 0.01 | 0.01 | 0.01 |
| 491 | 0.789 | 0.659 | 0.286 | −0.923 | 0.549 | 0.009 | 0.01 | 0.01 | 0.01 |
| 471 | 0.801 | 0.682 | 0.288 | −0.933 | 0.562 | 0.008 | 0.01 | 0.01 | 0.01 |
| 450 | 0.816 | 0.710 | 0.292 | −0.941 | 0.577 | 0.007 | 0.01 | 0.01 | 0.01 |
| 430 | 0.829 | 0.733 | 0.294 | −0.950 | 0.590 | 0.007 | 0.01 | 0.01 | 0.01 |
| 409 | 0.844 | 0.761 | 0.298 | −0.959 | 0.605 | 0.006 | 0.01 | 0.01 | 0.01 |
| 390 | 0.859 | 0.785 | 0.301 | −0.967 | 0.619 | 0.006 | 0.01 | 0.01 | 0.01 |
| 368 | 0.875 | 0.812 | 0.304 | −0.975 | 0.634 | 0.005 | 0.01 | 0.01 | 0.01 |
| 348 | 0.890 | 0.837 | 0.306 | −0.983 | 0.649 | 0.004 | 0.01 | 0.01 | 0.01 |
| 340 | 0.895 | 0.846 | 0.308 | −0.985 | 0.654 | 0.004 | 0.00 | 0.01 | 0.01 |
| 327 | 0.907 | 0.863 | 0.309 | −0.992 | 0.664 | 0.004 | 0.00 | 0.00 | 0.00 |
| 300 | 0.925 | 0.892 | 0.313 | −1.000 | 0.681 | 0.003 | 0.00 | 0.00 | 0.00 |
| 260 | 0.953 | 0.934 | 0.317 | −1.012 | 0.707 | 0.002 | 0.00 | 0.00 | 0.00 |
| 225 | 0.972 | 0.961 | 0.321 | −1.017 | 0.723 | 0.001 | 0.00 | 0.00 | 0.00 |
| 195 | 0.984 | 0.978 | 0.322 | −1.021 | 0.733 | 0.000 | 0.00 | 0.00 | 0.00 |
| 170 | 0.992 | 0.989 | 0.324 | −1.024 | 0.740 | 0.000 | 0.00 | 0.00 | 0.00 |
| 145 | 0.996 | 0.995 | 0.324 | −1.025 | 0.744 | 0.000 | 0.00 | 0.00 | 0.00 |
| 125 | 0.998 | 0.998 | 0.325 | −1.025 | 0.746 | 0.000 | 0.00 | 0.00 | 0.00 |
| 105 | 0.999 | 0.999 | 0.325 | −1.025 | 0.746 | 0.000 | 0.00 | 0.00 | 0.00 |
| 90 | 0.999 | 0.999 | 0.325 | −1.025 | 0.746 | 0.000 | 0.00 | 0.00 | 0.00 |
| 75 | 0.999 | 0.999 | 0.325 | −1.025 | 0.746 | 0.000 | 0.00 | 0.00 | 0.00 |
| 62 | 0.999 | 0.999 | 0.325 | −1.025 | 0.747 | 0.000 | 0.00 | 0.00 | 0.00 |
| 50 | 1.000 | 1.000 | 0.325 | −1.025 | 0.747 | 0.000 | 0.00 | 0.00 | 0.00 |
| 40 | 1.000 | 1.000 | 0.325 | −1.025 | 0.747 | 0.000 | 0.00 | 0.00 | 0.00 |

The three sizes side by side, as 6×4×1 / 12×6×1 / 12×6×2 cells, with about 2667 / 384 / 134 kept sweeps at each temperature. A larger box whose energy stays above a smaller one's may have fallen out of equilibrium, and its entropy is then too high
| T (K) | Energy (meV/atom) | Heat capacity (k per shared site) | Strongest wave of Mg/Zn |
| --- | --- | --- | --- |
| 40000 | 53.68 / 53.72 / 53.78 | 0.00 / 0.00 / 0.00 | 0.13 / 0.05 / 0.03 |
| 16000 | 45.51 / 45.30 / 45.40 | 0.03 / 0.03 / 0.03 | 0.13 / 0.05 / 0.03 |
| 9000 | 35.48 / 35.56 / 35.45 | 0.08 / 0.08 / 0.07 | 0.12 / 0.05 / 0.03 |
| 6000 | 26.37 / 26.47 / 26.38 | 0.13 / 0.13 / 0.12 | 0.11 / 0.04 / 0.02 |
| 4000 | 16.99 / 17.04 / 17.01 | 0.17 / 0.16 / 0.16 | 0.10 / 0.04 / 0.02 |
| 3000 | 11.98 / 12.01 / 12.06 | 0.14 / 0.14 / 0.14 | 0.09 / 0.04 / 0.02 |
| 2400 | 9.59 / 9.60 / 9.64 | 0.11 / 0.11 / 0.11 | 0.09 / 0.03 / 0.02 |
| 2000 | 8.39 / 8.39 / 8.43 | 0.09 / 0.08 / 0.09 | 0.09 / 0.03 / 0.02 |
| 1700 | 7.61 / 7.60 / 7.63 | 0.08 / 0.08 / 0.07 | 0.08 / 0.03 / 0.02 |
| 1450 | 6.96 / 7.01 / 7.01 | 0.08 / 0.09 / 0.08 | 0.08 / 0.03 / 0.02 |
| 1200 | 6.20 / 6.24 / 6.27 | 0.11 / 0.10 / 0.11 | 0.08 / 0.03 / 0.02 |
| 1050 | 5.64 / 5.69 / 5.69 | 0.13 / 0.13 / 0.13 | 0.07 / 0.03 / 0.02 |
| 900 | 4.99 / 5.03 / 5.02 | 0.16 / 0.16 / 0.15 | 0.07 / 0.03 / 0.01 |
| 780 | 4.32 / 4.36 / 4.39 | 0.19 / 0.18 / 0.19 | 0.06 / 0.02 / 0.01 |
| 680 | 3.73 / 3.75 / 3.77 | 0.22 / 0.21 / 0.22 | 0.06 / 0.02 / 0.01 |
| 600 | 3.14 / 3.18 / 3.19 | 0.25 / 0.25 / 0.23 | 0.05 / 0.02 / 0.01 |
| 532 | 2.61 / 2.64 / 2.65 | 0.26 / 0.27 / 0.25 | 0.04 / 0.02 / 0.01 |
| 520 | 2.51 / 2.54 / 2.56 | 0.27 / 0.26 / 0.26 | 0.04 / 0.02 / 0.01 |
| 491 | 2.27 / 2.32 / 2.32 | 0.27 / 0.27 / 0.27 | 0.04 / 0.02 / 0.01 |
| 471 | 2.10 / 2.14 / 2.14 | 0.28 / 0.27 / 0.27 | 0.04 / 0.01 / 0.01 |
| 450 | 1.93 / 1.96 / 1.96 | 0.28 / 0.28 / 0.28 | 0.03 / 0.01 / 0.01 |
| 430 | 1.75 / 1.78 / 1.79 | 0.28 / 0.28 / 0.28 | 0.03 / 0.01 / 0.01 |
| 409 | 1.55 / 1.60 / 1.60 | 0.29 / 0.28 / 0.27 | 0.03 / 0.01 / 0.01 |
| 390 | 1.40 / 1.43 / 1.44 | 0.28 / 0.27 / 0.28 | 0.02 / 0.01 / 0.01 |
| 368 | 1.22 / 1.25 / 1.25 | 0.28 / 0.27 / 0.25 | 0.02 / 0.01 / 0.01 |
| 348 | 1.04 / 1.07 / 1.09 | 0.27 / 0.27 / 0.26 | 0.02 / 0.01 / 0.00 |
| 340 | 0.97 / 1.01 / 1.02 | 0.28 / 0.26 / 0.25 | 0.02 / 0.01 / 0.00 |
| 327 | 0.86 / 0.91 / 0.90 | 0.26 / 0.25 / 0.24 | 0.01 / 0.01 / 0.00 |
| 300 | 0.67 / 0.70 / 0.71 | 0.24 / 0.22 / 0.21 | 0.01 / 0.01 / 0.00 |
| 260 | 0.39 / 0.42 / 0.43 | 0.20 / 0.17 / 0.18 | 0.01 / 0.00 / 0.00 |
| 225 | 0.17 / 0.22 / 0.25 | 0.15 / 0.16 / 0.09 | 0.00 / 0.00 / 0.00 |
| 195 | 0.06 / 0.11 / 0.14 | 0.09 / 0.09 / 0.06 | 0.00 / 0.00 / 0.00 |
| 170 | 0.02 / 0.04 / 0.07 | 0.04 / 0.03 / 0.03 | 0.00 / 0.00 / 0.00 |
| 145 | 0.00 / 0.01 / 0.03 | 0.01 / 0.01 / 0.01 | 0.00 / 0.00 / 0.00 |
| 125 | 0.00 / 0.00 / 0.01 | 0.00 / 0.01 / 0.00 | 0.00 / 0.00 / 0.00 |
| 105 | 0.00 / 0.00 / 0.01 | 0.00 / 0.00 / 0.00 | 0.00 / 0.00 / 0.00 |
| 90 | 0.00 / 0.00 / 0.01 | 0.00 / 0.00 / 0.00 | 0.00 / 0.00 / 0.00 |
| 75 | 0.00 / 0.00 / 0.01 | 0.00 / 0.00 / 0.00 | 0.00 / 0.00 / 0.00 |
| 62 | 0.00 / 0.00 / 0.00 | 0.00 / 0.00 / 0.01 | 0.00 / 0.00 / 0.00 |
| 50 | 0.00 / 0.00 / 0.00 | 0.00 / 0.00 / 0.00 | 0.00 / 0.00 / 0.00 |
| 40 | 0.00 / 0.00 / 0.00 | 0.00 / 0.00 / 0.00 | 0.00 / 0.00 / 0.00 |
